# Local structure and the atoms' vibrations: NiH2BrN, polymorph S4

The nominal charges in NiH2BrN are Ni +2, H +1, Br -1 and N -3.

Local structure and the atoms' vibrations of polymorph S4: near contacts, from the learned potential's harmonic phonons
| Pair | Contacts in the primitive cell | Mean length (Å) | Static variance (Å²) | Thermal σ² at 20 K (Å²) | At 300 K | Range of lengths (Å) | Range of σ² at 300 K |
| --- | --- | --- | --- | --- | --- | --- | --- |
| H–N | 8 | 1.018 | 0.0000 | 0.0052 | 0.0052 | 1.017 to 1.019 | 0.0052 to 0.0052 |
| H–Br | 8 | 2.873 | 0.0020 | 0.0194 | 0.0374 | 2.826 to 2.946 | 0.0310 to 0.0486 |
| Ni–N | 8 | 1.913 | 0.0011 | 0.0025 | 0.0030 | 1.880 to 1.967 | 0.0028 to 0.0034 |
| Ni–Br | 12 | 2.556 | 0.0046 | 0.0031 | 0.0093 | 2.409 to 2.614 | 0.0052 to 0.0119 |

The atoms' vibrations in S4, where β is the reduced partition function ratio for a nominal isotope one unit heavier than the element's mean mass
| Element | Kinetic energy at 300 K (meV) | Mean force constant (N/m) | 1000 ln β per mass unit at 300 K | At 600 K |
| --- | --- | --- | --- | --- |
| H | 160.64 | 262 | 2347.52 | 942.00 |
| N | 69.19 | 668 | 78.38 | 26.92 |
| Ni | 43.41 | 235 | 3.00 | 0.80 |
| Br | 40.00 | 78 | 0.58 | 0.15 |

Limits and warnings
The motion is harmonic, so the peaks are symmetric. These values have no error bar of their own.
The potential has no spins, so magnetic order, its heat capacity and its coupling to the lattice are left out.
In S4 44% of the rms force at 100 K isn't harmonic, so its values at that temperature and above are rough.
No separate long-range electric term is added to the phonons, so the splitting of longitudinal from transverse optical modes is missing at Γ and rough near it.
A shell ends at the widest gap in its distances that begins within 1.35 times the shortest. For loose contacts a small change of structure can move that end far, so their counts and means can't be compared between polymorphs. The H–Br contacts stop at 2.946 Å, and the next is at 3.268 Å.
Hydrogen's ln β is rough, since it is first order in a mass that doubles.

Wall time and hardware
The phonons, the pair distributions and the neutron spectra together, in the learned potential, for S4 (20 atoms in the cell): 10 s on one H100 and 20 CPU cores, both shared with up to five other calculations.
